# A comparison of methods: PtPb3Cl10

The nominal charges in PtPb3Cl10 are Pt +4, Pb +2 and Cl -1.

VASP's OUTCAR for polymorph S6, relaxed in r2SCAN+D3(BJ)
  FREE ENERGIE OF THE ION-ELECTRON SYSTEM (eV)
  ---------------------------------------------------
  free  energy   TOTEN  =      -594.14305251 eV
  energy  without entropy=     -594.14305251  energy(sigma->0) =     -594.14305251
 Edisp (eV)   -3.18726
  in kB      -1.05984    -1.01450    -1.04347     0.00000     0.00000     0.00010
  external pressure =       -1.04 kB  Pullay stress =        0.00 kB
 VOLUME and BASIS-vectors are now :
 -----------------------------------------------------------------------------
  energy-cutoff  :      600.00
  volume of cell :      750.58
      direct lattice vectors                 reciprocal lattice vectors
     7.706199660 -5.656000515  0.000816784     0.064877731 -0.088401689  0.048052949
     7.706199660  5.656000515  0.000816784     0.064890041  0.088401689 -0.068087394
     1.329335060  5.656000515  8.610413370    -0.000012310 -0.000000000  0.116140343
  length of vectors
     9.559071905  9.559071905 10.387333245     0.119720778  0.129079314  0.116140344

VASP's OUTCAR for polymorph S6, relaxed in r2SCAN+D4
  FREE ENERGIE OF THE ION-ELECTRON SYSTEM (eV)
  ---------------------------------------------------
  free  energy   TOTEN  =      -593.61589551 eV
  energy  without entropy=     -593.61589551  energy(sigma->0) =     -593.61589551
  Edisp (eV):   -2.63633
  in kB      -0.23019    -0.19936    -0.29638    -0.00000    -0.00000    -0.03796
  external pressure =       -0.24 kB  Pullay stress =        0.00 kB
 VOLUME and BASIS-vectors are now :
 -----------------------------------------------------------------------------
  energy-cutoff  :      600.00
  volume of cell :      757.51
      direct lattice vectors                 reciprocal lattice vectors
     7.732719790 -5.672808413 -0.004855311     0.064690420 -0.088139765  0.047966345
     7.732719790  5.672808413 -0.004855311     0.064617700  0.088139765 -0.067850133
     1.327581029  5.672808413  8.633516336     0.000072720 -0.000000000  0.115816478
  length of vectors
     9.590398022  9.590398022 10.415413147     0.119391117  0.128637887  0.115816501

VASP's OUTCAR for polymorph S3, relaxed in r2SCAN+D3(BJ)
  FREE ENERGIE OF THE ION-ELECTRON SYSTEM (eV)
  ---------------------------------------------------
  free  energy   TOTEN  =      -594.13258475 eV
  energy  without entropy=     -594.13258475  energy(sigma->0) =     -594.13258475
 Edisp (eV)   -3.06656
  in kB      -0.90178    -0.76639    -0.78102     0.02995    -0.01543     0.00420
  external pressure =       -0.82 kB  Pullay stress =        0.00 kB
 VOLUME and BASIS-vectors are now :
 -----------------------------------------------------------------------------
  energy-cutoff  :      600.00
  volume of cell :      776.68
      direct lattice vectors                 reciprocal lattice vectors
     6.532155992  0.000800583 -0.001147118     0.153091387  0.007769976  0.020088526
    -0.462218752  9.067599419  0.015266321    -0.000007930  0.110228872  0.031774725
    -1.528075279 -3.778231399 13.106582839     0.000013408 -0.000127713  0.076262285
  length of vectors
     6.532156142  9.079385357 13.725616936     0.154599141  0.114717206  0.076262393

VASP's OUTCAR for polymorph S3, relaxed in r2SCAN+D4
  FREE ENERGIE OF THE ION-ELECTRON SYSTEM (eV)
  ---------------------------------------------------
  free  energy   TOTEN  =      -593.68417943 eV
  energy  without entropy=     -593.68417943  energy(sigma->0) =     -593.68417943
  Edisp (eV):   -2.59065
  in kB      -1.16008    -1.17873    -1.06887     0.06081    -0.07571     0.07109
  external pressure =       -1.14 kB  Pullay stress =        0.00 kB
 VOLUME and BASIS-vectors are now :
 -----------------------------------------------------------------------------
  energy-cutoff  :      600.00
  volume of cell :      785.85
      direct lattice vectors                 reciprocal lattice vectors
     6.565356606  0.002393394 -0.009824178     0.152342128  0.007716285  0.020242523
    -0.462354785  9.103755397  0.009334009     0.000007507  0.109812587  0.031769551
    -1.554199835 -3.803250497 13.146438191     0.000113838 -0.000072201  0.076058801
  length of vectors
     6.565364393  9.115493481 13.773492243     0.153874705  0.114315829  0.076058921

VASP's OUTCAR for polymorph S1, relaxed in r2SCAN+D3(BJ)
  FREE ENERGIE OF THE ION-ELECTRON SYSTEM (eV)
  ---------------------------------------------------
  free  energy   TOTEN  =      -594.20295010 eV
  energy  without entropy=     -594.20295010  energy(sigma->0) =     -594.20295010
 Edisp (eV)   -3.15783
  in kB      -0.65542    -0.71735    -0.45177    -0.07108     0.10282     0.05831
  external pressure =       -0.61 kB  Pullay stress =        0.00 kB
 VOLUME and BASIS-vectors are now :
 -----------------------------------------------------------------------------
  energy-cutoff  :      600.00
  volume of cell :      756.62
      direct lattice vectors                 reciprocal lattice vectors
     6.629364472 -0.005987167 -0.014977265     0.150771399 -0.010307850 -0.028024507
     0.669759378  9.880170176 -0.030785589     0.000092192  0.101207670  0.000349121
     2.143261038 -0.041781091 11.546077803     0.000195822  0.000256481  0.086574076
  length of vectors
     6.629384094  9.902892915 11.743390744     0.153699836  0.101208314  0.086574677

VASP's OUTCAR for polymorph S1, relaxed in r2SCAN+D4
  FREE ENERGIE OF THE ION-ELECTRON SYSTEM (eV)
  ---------------------------------------------------
  free  energy   TOTEN  =      -593.70334258 eV
  energy  without entropy=     -593.70334258  energy(sigma->0) =     -593.70334258
  Edisp (eV):   -2.63388
  in kB      -0.44145    -0.44050    -0.28526    -0.04415     0.08836     0.06436
  external pressure =       -0.39 kB  Pullay stress =        0.00 kB
 VOLUME and BASIS-vectors are now :
 -----------------------------------------------------------------------------
  energy-cutoff  :      600.00
  volume of cell :      763.53
      direct lattice vectors                 reciprocal lattice vectors
     6.653076258 -0.007398357 -0.012883761     0.150242064 -0.010107033 -0.027423128
     0.659467355  9.891157314 -0.032473251     0.000112860  0.101093629  0.000228379
     2.114968426 -0.028561401 11.597724934     0.000167218  0.000271831  0.086193983
  length of vectors
     6.653092846  9.913170266 11.789025865     0.153058348  0.101093950  0.086194574

VASP's OUTCAR for polymorph S5, relaxed in r2SCAN+D3(BJ)
  FREE ENERGIE OF THE ION-ELECTRON SYSTEM (eV)
  ---------------------------------------------------
  free  energy   TOTEN  =      -594.14551748 eV
  energy  without entropy=     -594.14551748  energy(sigma->0) =     -594.14551748
 Edisp (eV)   -3.15323
  in kB      -0.64797    -0.43822    -0.60732     0.00565    -0.00077     0.07980
  external pressure =       -0.56 kB  Pullay stress =        0.00 kB
 VOLUME and BASIS-vectors are now :
 -----------------------------------------------------------------------------
  energy-cutoff  :      600.00
  volume of cell :      755.49
      direct lattice vectors                 reciprocal lattice vectors
     7.692735247 -0.004221327 -0.006098064     0.129973598 -0.021190952 -0.009521817
     1.376166757  8.440843793 -0.000437790     0.000061886  0.118461274 -0.003934216
     0.915152884  0.385870427 11.633152914     0.000068134 -0.000006650  0.085956079
  length of vectors
     7.692738822  8.552290867 11.675472047     0.132033548  0.118526602  0.085956106

VASP's OUTCAR for polymorph S5, relaxed in r2SCAN+D4
  FREE ENERGIE OF THE ION-ELECTRON SYSTEM (eV)
  ---------------------------------------------------
  free  energy   TOTEN  =      -593.68278188 eV
  energy  without entropy=     -593.68278188  energy(sigma->0) =     -593.68278188
  Edisp (eV):   -2.65273
  in kB      -0.66538    -0.55143    -0.70847    -0.03698    -0.06634    -0.05269
  external pressure =       -0.64 kB  Pullay stress =        0.00 kB
 VOLUME and BASIS-vectors are now :
 -----------------------------------------------------------------------------
  energy-cutoff  :      600.00
  volume of cell :      769.38
      direct lattice vectors                 reciprocal lattice vectors
     7.713758077 -0.008763711 -0.010756246     0.129601074 -0.021239416 -0.009532635
     1.391349420  8.492707704 -0.006270133     0.000128178  0.117724128 -0.003994615
     0.928685972  0.397370618 11.740591507     0.000118804  0.000043413  0.085163717
  length of vectors
     7.713770555  8.605926834 11.783965800     0.131675443  0.117791951  0.085163811

VASP's OUTCAR for polymorph S5, relaxed in r2SCAN+rVV10
  FREE ENERGIE OF THE ION-ELECTRON SYSTEM (eV)
  ---------------------------------------------------
  free  energy   TOTEN  =      -582.71868070 eV
  energy  without entropy=     -582.71868070  energy(sigma->0) =     -582.71868070
  in kB      -0.48596    -0.42069    -0.55669     0.03106    -0.00552     0.08723
  external pressure =       -0.49 kB  Pullay stress =        0.00 kB
 VOLUME and BASIS-vectors are now :
 -----------------------------------------------------------------------------
  energy-cutoff  :      600.00
  volume of cell :      749.07
      direct lattice vectors                 reciprocal lattice vectors
     7.664767245 -0.001182227 -0.002972165     0.130460242 -0.021195813 -0.009269064
     1.367401876  8.415784406  0.001314664     0.000016902  0.118822165 -0.003674980
     0.883346912  0.359013952 11.611965837     0.000033390 -0.000018878  0.086116106
  length of vectors
     7.664767913  8.526149001 11.651049025     0.132495483  0.118878983  0.086116115

VASP's OUTCAR for polymorph S2, relaxed in r2SCAN+D3(BJ)
  FREE ENERGIE OF THE ION-ELECTRON SYSTEM (eV)
  ---------------------------------------------------
  free  energy   TOTEN  =      -891.25550369 eV
  energy  without entropy=     -891.25550369  energy(sigma->0) =     -891.25550369
 Edisp (eV)   -4.74085
  in kB      -0.85331     0.10820    -0.54813    -0.09466     0.09819    -0.09036
  external pressure =       -0.43 kB  Pullay stress =        0.00 kB
 VOLUME and BASIS-vectors are now :
 -----------------------------------------------------------------------------
  energy-cutoff  :      600.00
  volume of cell :     1133.85
      direct lattice vectors                 reciprocal lattice vectors
     6.645663355  0.004210637  0.005017927     0.150445257  0.022530902  0.019251374
    -1.698254664 11.347831929 -0.009481430    -0.000068366  0.088126194  0.016594192
    -1.499704170 -2.832162647 15.034488289    -0.000050256  0.000048056  0.066517777
  length of vectors
     6.645666583 11.474207960 15.372250843     0.153336337  0.089674957  0.066517813

VASP's OUTCAR for polymorph S2, relaxed in r2SCAN+D4
  FREE ENERGIE OF THE ION-ELECTRON SYSTEM (eV)
  ---------------------------------------------------
  free  energy   TOTEN  =      -890.49843181 eV
  energy  without entropy=     -890.49843181  energy(sigma->0) =     -890.49843181
  Edisp (eV):   -3.94613
  in kB      -1.13671    -0.30212    -0.98217    -0.11248    -0.01631    -0.05707
  external pressure =       -0.81 kB  Pullay stress =        0.00 kB
 VOLUME and BASIS-vectors are now :
 -----------------------------------------------------------------------------
  energy-cutoff  :      600.00
  volume of cell :     1146.16
      direct lattice vectors                 reciprocal lattice vectors
     6.676668515  0.018256121  0.014567065     0.149673577  0.022099595  0.018925478
    -1.682144671 11.379456738  0.015388000    -0.000275750  0.087814808  0.016333711
    -1.491124750 -2.808039205 15.071666807    -0.000144381 -0.000111018  0.066314694
  length of vectors
     6.676709365 11.503124929 15.403365786     0.152475393  0.089321367  0.066314944

VASP's OUTCAR for polymorph S2, relaxed in r2SCAN+rVV10
  FREE ENERGIE OF THE ION-ELECTRON SYSTEM (eV)
  ---------------------------------------------------
  free  energy   TOTEN  =      -874.09049408 eV
  energy  without entropy=     -874.09049408  energy(sigma->0) =     -874.09049408
  in kB      -0.87675     0.03239    -0.50588    -0.15748     0.02739    -0.02154
  external pressure =       -0.45 kB  Pullay stress =        0.00 kB
 VOLUME and BASIS-vectors are now :
 -----------------------------------------------------------------------------
  energy-cutoff  :      600.00
  volume of cell :     1125.71
      direct lattice vectors                 reciprocal lattice vectors
     6.622245588  0.001193823 -0.008812922     0.151027591  0.022688432  0.019163453
    -1.701540766 11.346833843 -0.024122213     0.000005910  0.088166029  0.016384123
    -1.483497061 -2.785384234 14.989208093     0.000088806  0.000155226  0.066752299
  length of vectors
     6.622251559 11.473729172 15.317816037     0.153919902  0.089675460  0.066752539

VASP's OUTCAR for polymorph S4, relaxed in r2SCAN+D3(BJ)
  FREE ENERGIE OF THE ION-ELECTRON SYSTEM (eV)
  ---------------------------------------------------
  free  energy   TOTEN  =      -891.24192272 eV
  energy  without entropy=     -891.24192272  energy(sigma->0) =     -891.24192272
 Edisp (eV)   -4.73633
  in kB      -0.71023    -0.83832    -0.42319    -0.06251     0.05823     0.02741
  external pressure =       -0.66 kB  Pullay stress =        0.00 kB
 VOLUME and BASIS-vectors are now :
 -----------------------------------------------------------------------------
  energy-cutoff  :      600.00
  volume of cell :     1134.94
      direct lattice vectors                 reciprocal lattice vectors
     6.619152302  0.000468809 -0.001787412     0.151084312  0.005482321  0.029450442
    -0.418864981 11.511830285  0.005853191    -0.000001857  0.086859005  0.015905705
    -2.804242481 -2.727431435 14.893823803     0.000018132 -0.000033477  0.067139208
  length of vectors
     6.619152560 11.519449581 15.398981966     0.154025497  0.088303331  0.067139219

VASP's OUTCAR for polymorph S4, relaxed in r2SCAN+D4
  FREE ENERGIE OF THE ION-ELECTRON SYSTEM (eV)
  ---------------------------------------------------
  free  energy   TOTEN  =      -890.48781463 eV
  energy  without entropy=     -890.48781463  energy(sigma->0) =     -890.48781463
  Edisp (eV):   -3.94056
  in kB      -1.09428    -1.20190    -0.93166    -0.08912    -0.02821     0.00056
  external pressure =       -1.08 kB  Pullay stress =        0.00 kB
 VOLUME and BASIS-vectors are now :
 -----------------------------------------------------------------------------
  energy-cutoff  :      600.00
  volume of cell :     1148.49
      direct lattice vectors                 reciprocal lattice vectors
     6.651509019  0.002959239  0.015169214     0.150273525  0.005379303  0.028899055
    -0.416580128 11.529405489  0.020097662    -0.000074390  0.086704678  0.015704422
    -2.780734811 -2.712863795 14.964646298    -0.000152228 -0.000121898  0.066773780
  length of vectors
     6.651526975 11.536946470 15.460684166     0.153121600  0.088115467  0.066774065

VASP's OUTCAR for polymorph S4, relaxed in r2SCAN+rVV10
  FREE ENERGIE OF THE ION-ELECTRON SYSTEM (eV)
  ---------------------------------------------------
  free  energy   TOTEN  =      -874.07685326 eV
  energy  without entropy=     -874.07685326  energy(sigma->0) =     -874.07685326
  in kB      -1.07647    -1.07115    -0.62248     0.03357    -0.03651    -0.19481
  external pressure =       -0.92 kB  Pullay stress =        0.00 kB
 VOLUME and BASIS-vectors are now :
 -----------------------------------------------------------------------------
  energy-cutoff  :      600.00
  volume of cell :     1127.57
      direct lattice vectors                 reciprocal lattice vectors
     6.598174122 -0.004649436 -0.019968628     0.151648647  0.005481118  0.028980221
    -0.410337991 11.489224910 -0.025762262     0.000109073  0.087077320  0.015765738
    -2.748008252 -2.692290273 14.889068575     0.000203574  0.000158019  0.067229515
  length of vectors
     6.598205977 11.496579056 15.378047318     0.154490155  0.088493108  0.067230009

VASP's OUTCAR for polymorph S12, relaxed in r2SCAN+D3(BJ)
  FREE ENERGIE OF THE ION-ELECTRON SYSTEM (eV)
  ---------------------------------------------------
  free  energy   TOTEN  =      -594.12262278 eV
  energy  without entropy=     -594.12262278  energy(sigma->0) =     -594.12262278
 Edisp (eV)   -3.17044
  in kB      -0.59770    -0.85508    -0.40976     0.00000     0.00000     0.02247
  external pressure =       -0.62 kB  Pullay stress =        0.00 kB
 VOLUME and BASIS-vectors are now :
 -----------------------------------------------------------------------------
  energy-cutoff  :      600.00
  volume of cell :      752.49
      direct lattice vectors                 reciprocal lattice vectors
    -7.246458568 -0.000000000  0.002926261    -0.138007288 -0.000000000 -0.021902558
     1.326182147  0.000000000 -8.356229455    -0.000048329 -0.000000000 -0.119678869
     0.000000000-12.427758948  0.000000000     0.000000000 -0.080465030  0.000000000
  length of vectors
     7.246459159  8.460811414 12.427758948     0.139734511  0.119678879  0.080465030

VASP's OUTCAR for polymorph S12, relaxed in r2SCAN+D4
  FREE ENERGIE OF THE ION-ELECTRON SYSTEM (eV)
  ---------------------------------------------------
  free  energy   TOTEN  =      -593.64151116 eV
  energy  without entropy=     -593.64151116  energy(sigma->0) =     -593.64151116
  Edisp (eV):   -2.65878
  in kB      -0.99016    -1.27670    -0.75107     0.00000     0.00000    -0.01621
  external pressure =       -1.01 kB  Pullay stress =        0.00 kB
 VOLUME and BASIS-vectors are now :
 -----------------------------------------------------------------------------
  energy-cutoff  :      600.00
  volume of cell :      762.72
      direct lattice vectors                 reciprocal lattice vectors
    -7.274126076  0.000000000  0.009048529    -0.137500813  0.000000000 -0.021909913
     1.338283493  0.000000000 -8.398712947    -0.000148139  0.000000000 -0.119089467
     0.000000000-12.487060497  0.000000000     0.000000000 -0.080082899  0.000000000
  length of vectors
     7.274131704  8.504668240 12.487060497     0.139235477  0.119089560  0.080082899

VASP's OUTCAR for polymorph S12, relaxed in r2SCAN+rVV10
  FREE ENERGIE OF THE ION-ELECTRON SYSTEM (eV)
  ---------------------------------------------------
  free  energy   TOTEN  =      -582.69190551 eV
  energy  without entropy=     -582.69190551  energy(sigma->0) =     -582.69190551
  in kB      -0.40973    -0.87658    -0.02928     0.00000     0.00000    -0.03542
  external pressure =       -0.44 kB  Pullay stress =        0.00 kB
 VOLUME and BASIS-vectors are now :
 -----------------------------------------------------------------------------
  energy-cutoff  :      600.00
  volume of cell :      745.78
      direct lattice vectors                 reciprocal lattice vectors
    -7.230205200 -0.000000000 -0.001825515    -0.138303117  0.000000000 -0.021957853
     1.321947534  0.000000000 -8.326381518     0.000030322  0.000000000 -0.120095376
     0.000000000-12.387552955 -0.000000000     0.000000000 -0.080726194  0.000000000
  length of vectors
     7.230205430  8.430668684 12.387552955     0.140035351  0.120095379  0.080726194

VASP's OUTCAR for polymorph S11, relaxed in r2SCAN+D3(BJ)
  FREE ENERGIE OF THE ION-ELECTRON SYSTEM (eV)
  ---------------------------------------------------
  free  energy   TOTEN  =     -1188.17669081 eV
  energy  without entropy=    -1188.17669081  energy(sigma->0) =    -1188.17669081
 Edisp (eV)   -6.30988
  in kB      -0.65479    -0.54612    -0.73975     0.00132     0.00627     0.01305
  external pressure =       -0.65 kB  Pullay stress =        0.00 kB
 VOLUME and BASIS-vectors are now :
 -----------------------------------------------------------------------------
  energy-cutoff  :      600.00
  volume of cell :     1510.80
      direct lattice vectors                 reciprocal lattice vectors
     7.582021879  0.003817575 -0.002787200     0.131899579 -0.020534116 -0.004625753
     1.310722309  8.419291829  0.000217821    -0.000060489  0.118784300 -0.001850893
     0.887554394  0.369257197 23.668725549     0.000015533 -0.000003511  0.042249318
  length of vectors
     7.582023353  8.520708182 23.688239123     0.133568509  0.118798735  0.042249321

VASP's OUTCAR for polymorph S11, relaxed in r2SCAN+D4
  FREE ENERGIE OF THE ION-ELECTRON SYSTEM (eV)
  ---------------------------------------------------
  free  energy   TOTEN  =     -1187.25399656 eV
  energy  without entropy=    -1187.25399656  energy(sigma->0) =    -1187.25399656
  Edisp (eV):   -5.30311
  in kB      -1.34315    -1.35185    -1.35938     0.00782     0.00092     0.00735
  external pressure =       -1.35 kB  Pullay stress =        0.00 kB
 VOLUME and BASIS-vectors are now :
 -----------------------------------------------------------------------------
  energy-cutoff  :      600.00
  volume of cell :     1541.11
      direct lattice vectors                 reciprocal lattice vectors
     7.629723125  0.000192194 -0.000760215     0.131066410 -0.020288215 -0.004580140
     1.311886891  8.475300914 -0.000965840    -0.000003157  0.117990188 -0.001852770
     0.890762070  0.374258640 23.832447281     0.000004181  0.000004135  0.041959381
  length of vectors
     7.629723166  8.576233073 23.852024443     0.132706417  0.118004734  0.041959381

VASP's OUTCAR for polymorph S7, relaxed in r2SCAN+D3(BJ)
  FREE ENERGIE OF THE ION-ELECTRON SYSTEM (eV)
  ---------------------------------------------------
  free  energy   TOTEN  =      -594.12277855 eV
  energy  without entropy=     -594.12277855  energy(sigma->0) =     -594.12277855
 Edisp (eV)   -3.35293
  in kB      -0.74149    -0.72826    -0.73927     0.00695    -0.01649     0.02154
  external pressure =       -0.74 kB  Pullay stress =        0.00 kB
 VOLUME and BASIS-vectors are now :
 -----------------------------------------------------------------------------
  energy-cutoff  :      600.00
  volume of cell :      713.94
      direct lattice vectors                 reciprocal lattice vectors
     9.079222157 -0.004188195  0.002788150     0.110138219  0.021144049  0.042750577
    -1.726677396  8.990996838  0.001569457     0.000039169  0.111222995  0.039524731
    -2.798018311 -3.106706900  8.745077735    -0.000035122 -0.000026702  0.114329318
  length of vectors
     9.079223552  9.155295813  9.693137719     0.120021290  0.118037115  0.114329326

VASP's OUTCAR for polymorph S7, relaxed in r2SCAN+D4
  FREE ENERGIE OF THE ION-ELECTRON SYSTEM (eV)
  ---------------------------------------------------
  free  energy   TOTEN  =      -593.60602441 eV
  energy  without entropy=     -593.60602441  energy(sigma->0) =     -593.60602441
  Edisp (eV):   -2.78395
  in kB      -1.28705    -1.04018    -1.16790     0.10492    -0.07861    -0.07603
  external pressure =       -1.17 kB  Pullay stress =        0.00 kB
 VOLUME and BASIS-vectors are now :
 -----------------------------------------------------------------------------
  energy-cutoff  :      600.00
  volume of cell :      731.15
      direct lattice vectors                 reciprocal lattice vectors
     9.138846840  0.029332980 -0.008973113     0.109398410  0.020645955  0.042451817
    -1.704820135  9.043117359 -0.004691838    -0.000316314  0.110542044  0.039203813
    -2.839265401 -3.145580665  8.846609238     0.000110795  0.000079568  0.113101510
  length of vectors
     9.138898320  9.202413014  9.809108050     0.119148749  0.117288459  0.113101592

VASP's OUTCAR for polymorph S7, relaxed in r2SCAN+rVV10
  FREE ENERGIE OF THE ION-ELECTRON SYSTEM (eV)
  ---------------------------------------------------
  free  energy   TOTEN  =      -582.76410749 eV
  energy  without entropy=     -582.76410749  energy(sigma->0) =     -582.76410749
  in kB      -0.28265    -0.35966    -0.32341    -0.03003     0.01034     0.00952
  external pressure =       -0.32 kB  Pullay stress =        0.00 kB
 VOLUME and BASIS-vectors are now :
 -----------------------------------------------------------------------------
  energy-cutoff  :      600.00
  volume of cell :      706.52
      direct lattice vectors                 reciprocal lattice vectors
     9.039123893 -0.014658145 -0.008688802     0.110705304  0.020980032  0.042747670
    -1.700411302  8.947047102  0.012520283     0.000219408  0.111754832  0.039722527
    -2.786410285 -3.100270071  8.737649709     0.000109772 -0.000139272  0.114432842
  length of vectors
     9.039139954  9.107206333  9.681026765     0.120512195  0.118604679  0.114432979

VASP's OUTCAR for polymorph S8, relaxed in r2SCAN+D3(BJ)
  FREE ENERGIE OF THE ION-ELECTRON SYSTEM (eV)
  ---------------------------------------------------
  free  energy   TOTEN  =     -1188.19951226 eV
  energy  without entropy=    -1188.19951226  energy(sigma->0) =    -1188.19951226
 Edisp (eV)   -6.28901
  in kB      -0.74542    -0.78346    -0.62677     0.02083    -0.10559    -0.01421
  external pressure =       -0.72 kB  Pullay stress =        0.00 kB
 VOLUME and BASIS-vectors are now :
 -----------------------------------------------------------------------------
  energy-cutoff  :      600.00
  volume of cell :     1520.68
      direct lattice vectors                 reciprocal lattice vectors
     6.649768603  0.009802457  0.004461387     0.150423182 -0.023926178 -0.010044919
     2.381696986 14.966313830  0.017495947    -0.000091399  0.066843698 -0.010635308
     1.408004646  2.434182594 15.286917230    -0.000043795 -0.000069520  0.065430516
  length of vectors
     6.649777325 15.154647350 15.543408905     0.152645000  0.067684548  0.065430568

VASP's OUTCAR for polymorph S8, relaxed in r2SCAN+D4
  FREE ENERGIE OF THE ION-ELECTRON SYSTEM (eV)
  ---------------------------------------------------
  free  energy   TOTEN  =     -1187.20820109 eV
  energy  without entropy=    -1187.20820109  energy(sigma->0) =    -1187.20820109
  Edisp (eV):   -5.24906
  in kB      -0.65585    -0.73743    -0.58193     0.01618    -0.11725    -0.00259
  external pressure =       -0.66 kB  Pullay stress =        0.00 kB
 VOLUME and BASIS-vectors are now :
 -----------------------------------------------------------------------------
  energy-cutoff  :      600.00
  volume of cell :     1534.86
      direct lattice vectors                 reciprocal lattice vectors
     6.671592802 -0.002886644  0.001471921     0.149881258 -0.023519502 -0.009927920
     2.360836648 15.028606188  0.038259385     0.000031164  0.066562153 -0.010715329
     1.401090522  2.464559530 15.313580351    -0.000014484 -0.000164038  0.065329241
  length of vectors
     6.671593589 15.212955578 15.573787320     0.152039870  0.067419133  0.065329448

VASP's OUTCAR for polymorph S8, relaxed in r2SCAN+rVV10
  FREE ENERGIE OF THE ION-ELECTRON SYSTEM (eV)
  ---------------------------------------------------
  free  energy   TOTEN  =     -1165.28674407 eV
  energy  without entropy=    -1165.28674407  energy(sigma->0) =    -1165.28674407
  in kB      -0.88480    -0.81801    -0.75867     0.18731    -0.09964    -0.04386
  external pressure =       -0.82 kB  Pullay stress =        0.00 kB
 VOLUME and BASIS-vectors are now :
 -----------------------------------------------------------------------------
  energy-cutoff  :      600.00
  volume of cell :     1509.62
      direct lattice vectors                 reciprocal lattice vectors
     6.629379095  0.012445816  0.001262775     0.150889685 -0.023497491 -0.009883192
     2.324319125 14.948601507 -0.054521595    -0.000123485  0.066875546 -0.010842200
     1.382371050  2.471543593 15.228931895    -0.000012954  0.000241372  0.065626490
  length of vectors
     6.629390898 15.128321751 15.489991740     0.153027797  0.067748854  0.065626935

VASP's OUTCAR for PbCl2, relaxed in r2SCAN+D3(BJ)
  FREE ENERGIE OF THE ION-ELECTRON SYSTEM (eV)
  ---------------------------------------------------
  free  energy   TOTEN  =      -290.67160952 eV
  energy  without entropy=     -290.67160952  energy(sigma->0) =     -290.67160952
 Edisp (eV)   -1.49617
  in kB      -0.42959    -0.40865    -0.43446     0.00000     0.00000     0.00000
  external pressure =       -0.42 kB  Pullay stress =        0.00 kB
 VOLUME and BASIS-vectors are now :
 -----------------------------------------------------------------------------
  energy-cutoff  :      600.00
  volume of cell :      312.18
      direct lattice vectors                 reciprocal lattice vectors
     0.000000000 -4.527828265  0.000000000     0.000000000 -0.220856433  0.000000000
    -7.593101913  0.000000000  0.000000000    -0.131698483  0.000000000  0.000000000
     0.000000000  0.000000000 -9.080317903     0.000000000  0.000000000 -0.110128303
  length of vectors
     4.527828265  7.593101913  9.080317903     0.220856433  0.131698483  0.110128303

VASP's OUTCAR for PbCl2, relaxed in r2SCAN+D4
  FREE ENERGIE OF THE ION-ELECTRON SYSTEM (eV)
  ---------------------------------------------------
  free  energy   TOTEN  =      -290.40455256 eV
  energy  without entropy=     -290.40455256  energy(sigma->0) =     -290.40455256
  Edisp (eV):   -1.21706
  in kB      -0.29107    -0.33642    -0.29856     0.00000     0.00000     0.00000
  external pressure =       -0.31 kB  Pullay stress =        0.00 kB
 VOLUME and BASIS-vectors are now :
 -----------------------------------------------------------------------------
  energy-cutoff  :      600.00
  volume of cell :      315.43
      direct lattice vectors                 reciprocal lattice vectors
     0.000000000 -4.541925577  0.000000000    -0.000000000 -0.220170935 -0.000000000
    -7.625668678  0.000000000  0.000000000    -0.131136041 -0.000000000 -0.000000000
     0.000000000  0.000000000 -9.107314245    -0.000000000 -0.000000000 -0.109801855
  length of vectors
     4.541925577  7.625668678  9.107314245     0.220170935  0.131136041  0.109801855

VASP's OUTCAR for PtPbCl6, relaxed in r2SCAN+D3(BJ)
  FREE ENERGIE OF THE ION-ELECTRON SYSTEM (eV)
  ---------------------------------------------------
  free  energy   TOTEN  =      -304.26072323 eV
  energy  without entropy=     -304.26072323  energy(sigma->0) =     -304.26072323
 Edisp (eV)   -1.79347
  in kB      -1.07052    -1.15242    -1.06782     0.03022     0.04337     0.01840
  external pressure =       -1.10 kB  Pullay stress =        0.00 kB
 VOLUME and BASIS-vectors are now :
 -----------------------------------------------------------------------------
  energy-cutoff  :      600.00
  volume of cell :      411.45
      direct lattice vectors                 reciprocal lattice vectors
     6.382927244  0.002879242  0.003131620     0.156671380 -0.006727278 -0.000845517
     0.283206166  6.595264443  0.002512577    -0.000068115  0.151627087 -0.000574705
     0.054340526  0.037070954  9.774163081    -0.000050180 -0.000036822  0.102310969
  length of vectors
     6.382928661  6.601342676  9.774384435     0.156818023  0.151628191  0.102310988

VASP's OUTCAR for PtPbCl6, relaxed in r2SCAN+D4
  FREE ENERGIE OF THE ION-ELECTRON SYSTEM (eV)
  ---------------------------------------------------
  free  energy   TOTEN  =      -303.97242092 eV
  energy  without entropy=     -303.97242092  energy(sigma->0) =     -303.97242092
  Edisp (eV):   -1.48940
  in kB      -0.95151    -1.04725    -0.94615     0.03526     0.06073     0.01660
  external pressure =       -0.98 kB  Pullay stress =        0.00 kB
 VOLUME and BASIS-vectors are now :
 -----------------------------------------------------------------------------
  energy-cutoff  :      600.00
  volume of cell :      415.31
      direct lattice vectors                 reciprocal lattice vectors
     6.401620583 -0.004364818  0.003192804     0.156206425 -0.006517743 -0.000850809
     0.276552446  6.628291255 -0.002621343     0.000103091  0.150863964 -0.000455996
     0.054541450  0.029545565  9.787335648    -0.000050930  0.000042532  0.102173008
  length of vectors
     6.401622868  6.634058569  9.787532211     0.156344658  0.150864689  0.102173029

VASP's OUTCAR for Pt, relaxed in r2SCAN+D3(BJ)
  FREE ENERGIE OF THE ION-ELECTRON SYSTEM (eV)
  ---------------------------------------------------
  free  energy   TOTEN  =       -51.78303707 eV
  energy  without entropy=      -51.77602947  energy(sigma->0) =      -51.77953327
 Edisp (eV)   -0.36801
  in kB      -9.48314    -9.48314    -9.48314     0.00000    -0.00000    -0.00000
  external pressure =       -9.48 kB  Pullay stress =        0.00 kB
 VOLUME and BASIS-vectors are now :
 -----------------------------------------------------------------------------
  energy-cutoff  :      600.00
  volume of cell :       15.07
      direct lattice vectors                 reciprocal lattice vectors
     0.000000000  1.960486676  1.960486676    -0.255038714  0.255038714  0.255038714
     1.960486676  0.000000000  1.960486676     0.255038714 -0.255038714  0.255038714
     1.960486676  1.960486676 -0.000000000     0.255038714  0.255038714 -0.255038714
  length of vectors
     2.772546847  2.772546847  2.772546847     0.441740010  0.441740010  0.441740010

VASP's OUTCAR for Pt, relaxed in r2SCAN+D4
  FREE ENERGIE OF THE ION-ELECTRON SYSTEM (eV)
  ---------------------------------------------------
  free  energy   TOTEN  =       -51.67105616 eV
  energy  without entropy=      -51.66395826  energy(sigma->0) =      -51.66750721
  Edisp (eV):   -0.25394
  in kB     -12.60782   -12.60782   -12.60782     0.00000    -0.00000    -0.00000
  external pressure =      -12.61 kB  Pullay stress =        0.00 kB
 VOLUME and BASIS-vectors are now :
 -----------------------------------------------------------------------------
  energy-cutoff  :      600.00
  volume of cell :       15.18
      direct lattice vectors                 reciprocal lattice vectors
     0.000000000  1.965181099  1.965181099    -0.254429477  0.254429477  0.254429477
     1.965181099  0.000000000  1.965181099     0.254429477 -0.254429477  0.254429477
     1.965181099  1.965181099 -0.000000000     0.254429477  0.254429477 -0.254429477
  length of vectors
     2.779185763  2.779185763  2.779185763     0.440684782  0.440684782  0.440684782

VASP's OUTCAR for Pt, relaxed in r2SCAN+rVV10
  FREE ENERGIE OF THE ION-ELECTRON SYSTEM (eV)
  ---------------------------------------------------
  free  energy   TOTEN  =       -51.0633396395 eV
  energy  without entropy=      -51.0562285604  energy(sigma->0) =      -51.05978410
  in kB      -12.2348188    -12.2348188    -12.2348188      0.0000000      0.0000000     -0.0000000
  external PRESSURE =     -12.2348188 kB  Pullay stress =       0.0000000 kB
 VOLUME and BASIS-vectors are now :
 -----------------------------------------------------------------------------
  energy-cutoff  :      600.00
  volume of cell :       15.16
      direct lattice vectors                 reciprocal lattice vectors
     0.000000000  1.964328922  1.964328922    -0.254539856  0.254539856  0.254539856
     1.964328922  0.000000000  1.964328922     0.254539856 -0.254539856  0.254539856
     1.964328922  1.964328922  0.000000000     0.254539856  0.254539856 -0.254539856
  length of vectors
     2.777980602  2.777980602  2.777980602     0.440875962  0.440875962  0.440875962

VASP's OUTCAR for Cl2 gas, relaxed in r2SCAN+D3(BJ)
  FREE ENERGIE OF THE ION-ELECTRON SYSTEM (eV)
  ---------------------------------------------------
  free  energy   TOTEN  =       -12.08187565 eV
  energy  without entropy=      -12.08187565  energy(sigma->0) =      -12.08187565
 Edisp (eV)   -0.00716
  in kB      -0.02154    -0.02442    -0.03012    -0.00036    -0.00415    -0.00034
  external pressure =       -0.03 kB  Pullay stress =        0.00 kB
 VOLUME and BASIS-vectors are now :
 -----------------------------------------------------------------------------
  energy-cutoff  :      600.00
  volume of cell :     1809.25
      direct lattice vectors                 reciprocal lattice vectors
    11.042040000  0.000000000  0.000000000     0.090562976 -0.000000000 -0.000000000
     0.000000000 12.307300000  0.000000000     0.000000000  0.081252590 -0.000000000
     0.000000000  0.000000000 13.313300000     0.000000000  0.000000000  0.075112857
  length of vectors
    11.042040000 12.307300000 13.313300000     0.090562976  0.081252590  0.075112857

VASP's OUTCAR for Cl2 gas, relaxed in r2SCAN+D4
  FREE ENERGIE OF THE ION-ELECTRON SYSTEM (eV)
  ---------------------------------------------------
  free  energy   TOTEN  =       -12.08106553 eV
  energy  without entropy=      -12.08106553  energy(sigma->0) =      -12.08106553
  Edisp (eV):   -0.00635
  in kB      -0.02148    -0.02440    -0.03015    -0.00036    -0.00411    -0.00034
  external pressure =       -0.03 kB  Pullay stress =        0.00 kB
 VOLUME and BASIS-vectors are now :
 -----------------------------------------------------------------------------
  energy-cutoff  :      600.00
  volume of cell :     1809.25
      direct lattice vectors                 reciprocal lattice vectors
    11.042040000 -0.000000000  0.000000000     0.090562976 -0.000000000 -0.000000000
     0.000000000 12.307300000 -0.000000000     0.000000000  0.081252590 -0.000000000
     0.000000000  0.000000000 13.313300000     0.000000000  0.000000000  0.075112857
  length of vectors
    11.042040000 12.307300000 13.313300000     0.090562976  0.081252590  0.075112857

VASP's OUTCAR for Cl2 gas, relaxed in r2SCAN+rVV10
  FREE ENERGIE OF THE ION-ELECTRON SYSTEM (eV)
  ---------------------------------------------------
  free  energy   TOTEN  =       -11.4482615409 eV
  energy  without entropy=      -11.4482615409  energy(sigma->0) =      -11.44826154
  in kB       -0.0217731     -0.0274527     -0.0383409     -0.0004803     -0.0088237     -0.0005438
  external PRESSURE =      -0.0291889 kB  Pullay stress =       0.0000000 kB
 VOLUME and BASIS-vectors are now :
 -----------------------------------------------------------------------------
  energy-cutoff  :      600.00
  volume of cell :     1809.25
      direct lattice vectors                 reciprocal lattice vectors
    11.042040000  0.000000000  0.000000000     0.090562976 -0.000000000 -0.000000000
     0.000000000 12.307300000 -0.000000000     0.000000000  0.081252590  0.000000000
     0.000000000 -0.000000000 13.313300000     0.000000000  0.000000000  0.075112857
  length of vectors
    11.042040000 12.307300000 13.313300000     0.090562976  0.081252590  0.075112857
